# Charges and bonding: RbMgAuBr4, polymorph S2

Calculated with VASP (r²SCAN+rVV10, r²SCAN and HSE06).

The nominal charges in RbMgAuBr4 are Rb +1, Mg +2, Au +1 and Br -1.

Charges and bonding of RbMgAuBr4 in polymorph S2
Structure: S2 (P-1), 56 atoms
Method: Bader basins of the density in r²SCAN with rVV10, by critic2

Bader charges (e) and basin volumes (Å³), as each element's mean (± is the change with lighter settings and to HSE06, and at least 0.01)
Rb: +0.85 ± 0.01, nominal charge +1, volume 27.7, sites from +0.84 to +0.86
Mg: +1.67 ± 0.01, nominal charge +2, volume 6.2
Au: +0.15 ± 0.02, nominal charge +1, volume 29.0, sites from +0.14 to +0.16
Br: -0.67 ± 0.01, nominal charge -1, volume 36.3, sites from -0.85 to -0.45
Nominal charges are assumed with the formula, for every polymorph alike, and need not be this structure's oxidation states

Hirshfeld charges (e), as each element's mean
Rb +0.17, Mg +0.27, Au +0.12, Br -0.14

Least density on the line between neighbours (e/Å³), as a mean, with their mean distance and the ELF there
Au–Br: 0.61 at 2.43 Å, ELF 0.36
Au–Au: 0.21 at 3.01 Å, ELF 0.14
Mg–Br: 0.15 at 2.69 Å, ELF 0.63
Rb–Br: 0.06 at 3.55 Å, ELF 0.03
Rb–Au: 0.05 at 3.78 Å, ELF 0.02
Only the outer shell of Mg counts in this ELF, which raises it beside that element even where a bond is ionic. A high value there doesn't show covalent bonding.

Range of the smooth density's electrostatic energy at the nuclei, among each element's sites (eV; not core levels: no exchange, correlation or one-centre terms)
Rb 0.41, Mg 0.13, Au 0.23, Br 0.66

Wall time and hardware
Rough PBE steps, only to start the orbitals (for the charges), in VASP at 600 eV, 56 atoms of S2 (P-1), 4 k-points, 285 bands: 293 s on 60 CPU cores (Intel(R) Xeon(R) Processor)
r²SCAN+rVV10, self-consistent (for the charges), in VASP at 600 eV, 56 atoms of S2 (P-1), 4 k-points, 285 bands: 453 s on 60 CPU cores (Intel(R) Xeon(R) Processor)
r²SCAN+rVV10, ELF of converged orbitals (for the charges), in VASP at 600 eV, 56 atoms of S2 (P-1), 4 k-points, 285 bands: 19 s on 60 CPU cores (Intel(R) Xeon(R) Processor)
Rough PBE steps, only to start the orbitals (for the charges' error bars), in VASP at 500 eV, 56 atoms of S2 (P-1), 2 k-points, 285 bands: 187 s on 60 CPU cores (Intel(R) Xeon(R) Processor)
r²SCAN, self-consistent (for the charges' error bars), in VASP at 500 eV, 56 atoms of S2 (P-1), 2 k-points, 285 bands: 205 s on 60 CPU cores (Intel(R) Xeon(R) Processor)
HSE06, self-consistent from converged r²SCAN orbitals (for the charges' error bars), in VASP at 500 eV, 56 atoms of S2 (P-1), 2 k-points, 270 bands: 685 s on 60 CPU cores (Intel(R) Xeon(R) Processor)
Bader basins in critic2, 56 atoms of S2 (P-1), grid 120×240×320: 30.0 s with 16 CPU threads (Intel(R) Xeon(R) Processor)
Hirshfeld charges in critic2, 56 atoms of S2 (P-1), grid 120×240×320: 46.1 s with 16 CPU threads (Intel(R) Xeon(R) Processor)
